# A search for the first reaction for F1-1: KRbAgSn3F9

Its self-consistent runs, the preliminary ones and those for corrections included. Energies and band edges depend on the cutoff and k-points, and different programs and functionals share no zero
| Program | Functional | Cutoff (eV) | Cell | Å³/atom | k-points | Energy (eV) | Pressure (GPa) | Largest force (eV/Å) |
| --- | --- | --- | --- | --- | --- | --- | --- | --- |
| VASP | r2scan+rvv10 (spin) | 500 | Sn8F16 | 18.086 | 6 | −297.78426 |  | 0.1090 |
| VASP | r2scan+rvv10 | 600 | Sn8F16 | 16.644 | 6 | −297.94433 | 0.050 | 0.0166 |
| VASP | r2scan+rvv10 | 600 | Sn8F16 | 16.644 | 20 | −297.94748 | 0.074 | 0.0172 |
| VASP | r2scan+rvv10 (spin) | 500 | K6Sn12F30 | 18.760 | 6 | −551.45131 |  | 0.1318 |
| VASP | r2scan+rvv10 | 600 | K6Sn12F30 | 17.884 | 3 | −551.68063 | −0.007 | 0.0379 |
| VASP | r2scan+rvv10 | 600 | K6Sn12F30 | 17.884 | 14 | −551.68095 | 0.012 | 0.0380 |
| VASP | r2scan+rvv10 (spin) | 500 | Rb2Sn1F6 | 16.778 | 10 | −100.25973 |  | 0.0145 |
| VASP | r2scan+rvv10 | 600 | Rb2Sn1F6 | 16.288 | 10 | −100.26470 | 0.036 | 0.0034 |
| VASP | r2scan+rvv10 | 600 | Rb2Sn1F6 | 16.288 | 26 | −100.26625 | 0.010 | 0.0045 |
| VASP | r2scan+rvv10 (spin) | 500 | Sn2O4 | 12.091 | 15 | −83.33456 |  | 0.0493 |
| VASP | r2scan+rvv10 | 600 | Sn2O4 | 12.034 | 12 | −83.33603 | −0.226 | 0.0032 |
| VASP | r2scan+rvv10 | 600 | Sn2O4 | 12.034 | 42 | −83.34061 | −0.148 | 0.0051 |
| VASP | r2scan+rvv10 (spin) | 500 | K2Sn1F6 | 15.207 | 12 | −84.74413 |  | 0.0206 |
| VASP | r2scan+rvv10 | 600 | K2Sn1F6 | 14.751 | 10 | −84.73742 | −0.027 | 0.0028 |
| VASP | r2scan+rvv10 | 600 | K2Sn1F6 | 14.751 | 26 | −84.73720 | −0.030 | 0.0027 |
| VASP | r2scan+rvv10 (spin) | 500 | Sn14F32 | 17.324 | 4 | −545.99246 |  | 0.0767 |
| VASP | r2scan+rvv10 | 600 | Sn14F32 | 16.471 | 4 | −546.11150 | 0.026 | 0.0107 |
| VASP | r2scan+rvv10 | 600 | Sn14F32 | 16.471 | 13 | −546.11260 | 0.011 | 0.0079 |
| VASP | r2scan+rvv10 (spin) | 500 | Sn12O24 | 12.013 | 6 | −499.65001 |  | 0.0406 |
| VASP | r2scan+rvv10 | 600 | Sn12O24 | 11.934 | 6 | −499.66321 | 0.078 | 0.0116 |
| VASP | r2scan+rvv10 | 600 | Sn12O24 | 11.934 | 18 | −499.67825 | 0.051 | 0.0100 |
